# Excerpts of the DFT runs: NaTi3Al3Br4Cl18

Calculated with VASP (r²SCAN+rVV10).

The nominal charges in NaTi3Al3Br4Cl18 are Na +1, Ti +4, Al +3, Br -1 and Cl -1.

VASP, the last line of OSZICAR for every state that had DFT:
polymorph F1, state F1-1, 58 atoms: 1 F= -.54930076E+03 E0= -.54930076E+03  d E =-.121136E-11
    E0 / atoms = -549.30076 / 58 = -9.47070 eV
polymorph F2, state F2-1, 58 atoms: 1 F= -.54929517E+03 E0= -.54929517E+03  d E =-.515944E-18
    E0 / atoms = -549.29517 / 58 = -9.47061 eV
polymorph F1, state F1-216, 58 atoms: 1 F= -.54926348E+03 E0= -.54926348E+03  d E =-.250540E-31
    E0 / atoms = -549.26348 / 58 = -9.47006 eV
polymorph F3, state F3-1, 58 atoms: 1 F= -.54925425E+03 E0= -.54925425E+03  d E =-.204401E-58
    E0 / atoms = -549.25425 / 58 = -9.46990 eV
polymorph F2, state F2-251, 58 atoms: 1 F= -.54924646E+03 E0= -.54924646E+03  d E =-.123517E-15
    E0 / atoms = -549.24646 / 58 = -9.46977 eV
polymorph F1, state F1-383, 58 atoms: 1 F= -.54924512E+03 E0= -.54924512E+03  d E =-.111267E-10
    E0 / atoms = -549.24512 / 58 = -9.46974 eV
polymorph F1, state F1-533, 58 atoms: 1 F= -.54923953E+03 E0= -.54923953E+03  d E =-.286628E-12
    E0 / atoms = -549.23953 / 58 = -9.46965 eV
polymorph S348, state S348, 29 atoms: 1 F= -.27461591E+03 E0= -.27461591E+03  d E =-.791969E-28
    E0 / atoms = -274.61591 / 29 = -9.46951 eV
polymorph F2, state F2-411, 58 atoms: 1 F= -.54923017E+03 E0= -.54923017E+03  d E =-.513207E-31
    E0 / atoms = -549.23017 / 58 = -9.46949 eV
polymorph S424, state S376, 29 atoms: 1 F= -.27461244E+03 E0= -.27461244E+03  d E =-.709850E-19
    E0 / atoms = -274.61244 / 29 = -9.46939 eV
polymorph S424, state S424, 58 atoms: 1 F= -.54921754E+03 E0= -.54921754E+03  d E =-.119374E-59
    E0 / atoms = -549.21754 / 58 = -9.46927 eV
polymorph S532, state S339, 29 atoms: 1 F= -.27460870E+03 E0= -.27460870E+03  d E =-.313499E-15
    E0 / atoms = -274.60870 / 29 = -9.46927 eV
polymorph S370, state S370, 58 atoms: 1 F= -.54920900E+03 E0= -.54920900E+03  d E =-.164873E-36
    E0 / atoms = -549.20900 / 58 = -9.46912 eV
polymorph F1, state F1-804, 58 atoms: 1 F= -.54920853E+03 E0= -.54920853E+03  d E =-.133477E-39
    E0 / atoms = -549.20853 / 58 = -9.46911 eV
polymorph F2, state F2-568, 58 atoms: 1 F= -.54920533E+03 E0= -.54920533E+03  d E =-.398288E-15
    E0 / atoms = -549.20533 / 58 = -9.46906 eV
polymorph F1, state F1-1070, 58 atoms: 1 F= -.54920444E+03 E0= -.54920444E+03  d E =-.259706E-54
    E0 / atoms = -549.20444 / 58 = -9.46904 eV
polymorph S338, state S338, 29 atoms: 1 F= -.27460104E+03 E0= -.27460104E+03  d E =-.602104E-28
    E0 / atoms = -274.60104 / 29 = -9.46900 eV
polymorph F2, state F2-679, 58 atoms: 1 F= -.54919685E+03 E0= -.54919685E+03  d E =-.482595E-54
    E0 / atoms = -549.19685 / 58 = -9.46891 eV
polymorph S434, state S434, 58 atoms: 1 F= -.54917957E+03 E0= -.54917957E+03  d E =-.101665E-19
    E0 / atoms = -549.17957 / 58 = -9.46861 eV
polymorph S338, state S362, 29 atoms: 1 F= -.27458925E+03 E0= -.27458925E+03  d E =-.913833E-14
    E0 / atoms = -274.58925 / 29 = -9.46859 eV
polymorph F3, state F3-168, 58 atoms: 1 F= -.54917181E+03 E0= -.54917181E+03  d E =-.989631E-44
    E0 / atoms = -549.17181 / 58 = -9.46848 eV
polymorph S424, state S637, 58 atoms: 1 F= -.54916732E+03 E0= -.54916732E+03  d E =-.149699E-16
    E0 / atoms = -549.16732 / 58 = -9.46840 eV
polymorph F2, state F2-799, 58 atoms: 1 F= -.54916317E+03 E0= -.54916317E+03  d E =-.287171E-37
    E0 / atoms = -549.16317 / 58 = -9.46833 eV
polymorph F3, state F3-315, 58 atoms: 1 F= -.54915374E+03 E0= -.54915374E+03  d E =-.176785E-20
    E0 / atoms = -549.15374 / 58 = -9.46817 eV
polymorph S532, state S532, 29 atoms: 1 F= -.27457572E+03 E0= -.27457572E+03  d E =-.549734E-31
    E0 / atoms = -274.57572 / 29 = -9.46813 eV
polymorph F3, state F3-652, 58 atoms: 1 F= -.54907445E+03 E0= -.54907445E+03  d E =-.193879E-26
    E0 / atoms = -549.07445 / 58 = -9.46680 eV
polymorph F3, state F3-552, 58 atoms: 1 F= -.54906606E+03 E0= -.54906606E+03  d E =-.100791E-44
    E0 / atoms = -549.06606 / 58 = -9.46666 eV
polymorph F3, state F3-751, 58 atoms: 1 F= -.54904557E+03 E0= -.54904557E+03  d E =-.162299E-17
    E0 / atoms = -549.04557 / 58 = -9.46630 eV
polymorph F1, state F1-SQS, 58 atoms: 1 F= -.54889087E+03 E0= -.54889087E+03  d E =-.257096E-16
    E0 / atoms = -548.89087 / 58 = -9.46364 eV
The same for the competing phases that are in no reaction up to 1200 K:
BrNa (a lone molecule), 2 atoms: 1 F= -.17659563E+02 E0= -.17659563E+02  d E =-.390444E-26
    E0 / atoms = -17.65956 / 2 = -8.82978 eV

VASP's OSZICAR for state F1-1070:
       N       E                     dE             d eps       ncg     rms          rms(c)
DAV:   1    -0.550003393570E+03   -0.55000E+03   -0.10264E+01  7224   0.174E+01    0.793E+00
DAV:   2    -0.549629392526E+03    0.37400E+00   -0.21321E+00  7944   0.157E+01    0.602E+00
DAV:   3    -0.549212658084E+03    0.41673E+00   -0.40572E-01  7472   0.981E+00    0.346E+00
DAV:   4    -0.549208356443E+03    0.43016E-02   -0.13744E-01  7872   0.273E+00    0.684E-01
DAV:   5    -0.549208036583E+03    0.31986E-03   -0.51068E-02  7792   0.153E+00    0.515E-01
DAV:   6    -0.549204919206E+03    0.31174E-02   -0.49782E-03  7624   0.668E-01    0.329E-01
DAV:   7    -0.549204549101E+03    0.37011E-03   -0.21991E-03  7728   0.140E-01    0.150E-01
DAV:   8    -0.549204482457E+03    0.66643E-04   -0.34658E-04  7064   0.980E-02    0.633E-02
DAV:   9    -0.549204453849E+03    0.28608E-04   -0.27392E-05  3984   0.554E-02    0.242E-02
DAV:  10    -0.549204443416E+03    0.10433E-04   -0.38093E-05  3648   0.482E-02
   1 F= -.54920444E+03 E0= -.54920444E+03  d E =-.259706E-54

VASP's OUTCAR for state F1-1070, positions and forces, with the atoms in the order Na Na Al Al Al Al Al Al Cl Cl Cl Cl Cl Cl Cl Cl Cl Cl Cl Cl Cl Cl Cl Cl Cl Cl Cl Cl Cl Cl Cl Cl Cl Cl Cl Cl Cl Cl Cl Cl Cl Cl Cl Cl Ti Ti Ti Ti Ti Ti Br Br Br Br Br Br Br Br:
 POSITION                                       TOTAL-FORCE (eV/Angst)
 -----------------------------------------------------------------------------------
      5.11134     11.22934      0.26119         0.000713      0.000388     -0.003576
      5.31440      4.76295      0.11759        -0.005459      0.000137     -0.001833
      8.12118     10.11575      1.49456         0.001738     -0.005960     -0.003119
     -1.11082      4.15758     12.76524         0.000655     -0.000092      0.001484
      2.27498     -0.17742     12.91859        -0.000964      0.002467     -0.001866
      8.29984      3.82599      1.54308         0.002007     -0.000532      0.001586
     -1.41720     10.64495     12.77846        -0.001712      0.003493     -0.000018
      2.03426      6.32743     13.05129         0.001227     -0.001883     -0.002928
      6.09422      4.47925     12.84147        -0.003206      0.001446      0.002219
      2.74725      5.25042     11.41222         0.001500      0.000056     -0.000272
     -0.33085      3.21963      7.31074        -0.004170     -0.008297     -0.000492
      2.56716      1.92475     12.88750        -0.000053      0.006135     -0.000118
      0.44355     11.15714      0.17448         0.003759     -0.001124     -0.000029
      3.65297      6.96707      0.47354         0.000469      0.001514      0.001440
      5.25491     11.01252      5.58037        -0.004307     -0.005580      0.003029
      6.89862      9.07048      0.10857         0.000779     -0.007132     -0.001508
      5.59640      8.11459      3.56298        -0.006177      0.006494      0.000309
      2.83666      2.12493      9.18850         0.000421      0.000266     -0.001834
      2.51577      5.35291      7.36515         0.003750     -0.000030     -0.003072
     -0.03317      8.93656      2.74616        -0.003350     -0.004222      0.003801
      5.65599      4.28355      9.16383         0.004686      0.005565      0.002304
      2.57902      8.62041      5.40970        -0.007821     -0.002480     -0.000475
     -0.20305     -0.10513      9.06843        -0.002100      0.001537      0.006106
     -0.30320      3.15801     11.13747         0.004199     -0.004410     -0.004815
      7.00326     11.72777      2.30216        -0.003120      0.003295      0.003399
     -0.02659     -0.27955     12.95176        -0.003312      0.001521      0.002299
      5.78791     10.96685     12.93852        -0.003096      0.002305      0.001839
     -0.24628     -0.08243      5.51148         0.000157     -0.001237     -0.006162
      2.39063     11.74574     11.25767        -0.002392     -0.003143     -0.007321
     -0.63998      9.81720      7.24532         0.001709     -0.006126     -0.003417
      2.33503      8.42982     13.00002        -0.000733      0.004317      0.003882
      0.70239      4.64401      0.17305         0.001004     -0.001658     -0.001172
      3.57786      3.81075      2.26382        -0.002852      0.006665     -0.005839
      3.95890      0.46425      0.32091         0.000013     -0.003501      0.002237
      7.13012      2.60600      0.25292        -0.000678     -0.004597      0.000690
      5.72195      1.31343      3.56897         0.006681     -0.011543     -0.004804
      2.16507     11.96347      7.24886         0.005154     -0.002641     -0.001273
      0.01759      2.82870      3.02790        -0.000841     -0.000682     -0.001503
      5.55157      7.65286     10.99533         0.001928     -0.002370      0.006737
      5.48235     10.76521      9.23617         0.000487      0.009565     -0.001541
      2.70786      2.15820      5.28245        -0.002322     -0.001668      0.000288
     -0.65000      9.63481     11.13709         0.002618     -0.002956     -0.003113
      7.16164      5.53870      2.06266         0.003871      0.008681      0.003580
     -0.26343      6.22204     13.00408        -0.000288     -0.000237      0.003039
      0.34566      5.28292      7.30402         0.000298     -0.003895      0.005049
      5.00579      2.21152      9.18084        -0.023163     -0.004513      0.001518
      4.20043      9.58020      4.34646        -0.000438      0.009133     -0.008993
     -0.00631     11.89474      7.28038         0.003475      0.000266     -0.002549
      4.81651      8.69845      9.23800         0.009436      0.012257      0.014324
      4.36589      2.91402      4.11484         0.000620      0.011895     -0.000048
     -0.40560      6.32719      5.37125         0.000866      0.012713     -0.014930
      5.83100      1.13727      7.29516         0.008429     -0.005768     -0.011594
      3.20747     10.72388      2.55498         0.011857     -0.001217      0.014709
      5.85450      1.11207     11.03561         0.016670      0.002695      0.012217
      5.63724      7.63003      7.34131        -0.001736     -0.010973     -0.012267
      5.51655      4.53456      5.29090        -0.004206     -0.003977      0.006348
      2.50613      8.65929      9.20554        -0.010667     -0.006425     -0.005157
     -0.50666      6.40758      9.14835        -0.002013      0.006063      0.013206
 -----------------------------------------------------------------------------------
    total drift:                               -0.000515     -0.004842     -0.007763
